# A search for the whole electrode reaction for S1: Dy5Al2N3F12

Its self-consistent runs, the preliminary ones and those for corrections included. Energies and band edges depend on the cutoff and k-points, and different programs and functionals share no zero
| Program | Functional | Cutoff (eV) | Cell | Å³/atom | k-points | Energy (eV) | Pressure (GPa) | Largest force (eV/Å) |
| --- | --- | --- | --- | --- | --- | --- | --- | --- |
| VASP | r2scan+rvv10 (spin) | 500 | Al2N2 | 10.408 | 21 | −38.05245 |  | 0.0016 |
| VASP | r2scan+rvv10 | 600 | Al2N2 | 10.348 | 15 | −38.04971 | 0.057 | 0.0006 |
| VASP | r2scan+rvv10 | 600 | Al2N2 | 10.348 | 56 | −38.05494 | 0.065 | 0.0033 |
| VASP | r2scan+rvv10 (spin, 4f in the core) | 500 | Dy2Al4 | 19.892 | 8 | −93.77118 |  | 0.0000 |
| VASP | r2scan+rvv10 (4f in the core) | 600 | Dy2Al4 | 19.939 | 8 | −93.77164 | −0.011 | 0.0000 |
| VASP | r2scan+rvv10 (spin, 4f in the core) | 500 | Dy2Al4 | 19.939 | 16 | −93.70263 |  | 0.0000 |
| VASP | r2scan+rvv10 (4f in the core) | 500 | Dy2Al4 | 19.939 | 16 | −93.70263 |  | 0.0000 |
| VASP | r2scan+rvv10 (4f in the core) | 600 | Dy2Al4 | 19.939 | 20 | −93.69195 | −0.332 | 0.0000 |
| VASP | r2scan+rvv10 (spin) | 500 | Li1F1 | 8.176 | 20 | −13.27824 |  | 0.0000 |
| VASP | r2scan+rvv10 | 600 | Li1F1 | 7.865 | 16 | −13.28396 | 0.098 | 0.0000 |
| VASP | r2scan+rvv10 | 600 | Li1F1 | 7.865 | 56 | −13.28395 | −0.220 | 0.0000 |
| VASP | r2scan+rvv10 (spin, 4f in the core) | 500 | Dy3Al1N1 | 21.491 | 8 | −116.38624 |  | 0.0000 |
| VASP | r2scan+rvv10 (4f in the core) | 600 | Dy3Al1N1 | 21.277 | 10 | −116.36796 | 0.075 | 0.0000 |
| VASP | r2scan+rvv10 (spin, 4f in the core) | 500 | Dy3Al1N1 | 21.277 | 19 | −116.36411 |  | 0.0000 |
| VASP | r2scan+rvv10 (4f in the core) | 500 | Dy3Al1N1 | 21.277 | 19 | −116.36409 |  | 0.0000 |
| VASP | r2scan+rvv10 (4f in the core) | 600 | Dy3Al1N1 | 21.277 | 28 | −116.36026 | 0.082 | 0.0000 |
